# An interface by DFT for F1-345: BaReMo5

Its self-consistent runs, the preliminary ones and those for corrections included. Energies and band edges depend on the cutoff and k-points, and different programs and functionals share no zero. A gap that is reported also takes in k-points off these meshes
| Program | Functional | Cutoff (eV) | Cell | Å³/atom | k-points | Energy (eV) | Band edges on its mesh (eV) | Pressure (GPa) | Largest force (eV/Å) |
| --- | --- | --- | --- | --- | --- | --- | --- | --- | --- |
| Our DFT code | r2scan | 500 | Ba6Mo30Re6 | 21.848 | 9 | −250095.53540 |  | 0.946 | 0.0414 |
| Our DFT code | r2scan | 500 | Ba6Mo30Re6 | 22.250 | 24 | −250095.48687 |  | −0.004 | 0.0066 |
| Our DFT code | r2scan | 500 | Ba6Mo30Re6 | 22.250 | 39 | −250095.51346 |  | −0.034 | 0.0357 |
| Our DFT code | r2scan | 500 | Mg1O1 | 9.327 | 29 | −2498.33476 | 7.7363 13.3802 | −0.655 | 0.0000 |
| Our DFT code | r2scan | 500 | Mg1O1 | 9.291 | 29 | −2498.33492 | 7.7849 13.4689 | −0.001 | 0.0000 |
| Our DFT code | r2scan | 500 | Mg1O1 | 9.291 | 73 | −2498.33494 | 7.7849 13.4689 | −0.001 | 0.0000 |
| Our DFT code | r2scan | 500 | O5Mg5 | 20.090 | 10 | −12490.46649 | 0.6783 4.9643 | −2.066 | 0.0069 |
| Our DFT code | r2scan | 500 | O5Mg5 | 20.090 | 10 | −12490.46708 | 0.6779 4.9726 | −2.065 | 0.0068 |
| Our DFT code | r2scan | 500 | Mg1O1 | 9.291 | 172 | −2498.33492 | 7.7849 13.4689 | −0.002 | 0.0000 |
| Our DFT code | r2scan | 500 | Ba6Mo30Re6 | 28.137 | 25 | −250094.94036 |  | −0.065 | 0.0614 |
| Our DFT code | r2scan | 500 | Ba6Mo30Re6 | 28.137 | 49 | −250094.96925 |  | −0.069 | 0.0557 |
| Our DFT code | r2scan | 500 | Ba6Mo30Re6 | 22.250 | 98 | −250095.52318 |  | −0.033 | 0.0435 |
| Our DFT code | r2scan | 500 | Ba6Mo30Re6 | 25.362 | 25 | −250090.11233 |  | 9.081 | 0.0023 |
| Our DFT code | r2scan | 500 | O10Mg10Ba6Mo30Re6 | 21.212 | 25 | −275071.29358 |  | 6.841 | 0.0346 |
| Our DFT code | r2scan | 500 | O10Mg10Ba6Mo30Re6 | 21.212 | 61 | −275071.30919 |  | 6.823 | 0.1031 |
| Our DFT code | r2scan | 500 | O10Mg10 | 65.758 | 21 | −24980.93445 | −3.5705 0.7241 | −0.631 | 0.0068 |
| Our DFT code | r2scan | 500 | Ba6Mo30Re6 | 31.313 | 36 | −250090.15385 |  | 7.351 | 0.0421 |
